# Phonons of S1 in DFT: Er3Al4O4F13

Calculated with VASP (r²SCAN+rVV10) and phonopy.

## The displacements

| Run | Atom | Displacement (Å) | Energy above the undisplaced cell (meV) | Restoring force over displacement (eV/Å²) | Electronic steps |
| --- | --- | --- | --- | --- | --- |
| 1 | O 1 | 0.0053 0.0114 −0.0155 | 4.13 | 20.904 | 10 |
| 2 | O 1 | 0.0132 0.0027 0.0147 | 2.44 | 11.882 | 10 |
| 3 | O 1 | 0.0157 −0.0123 0.0000 | 3.44 | 17.959 | 10 |
| 4 | O 5 | 0.0053 0.0114 −0.0155 | 6.00 | 29.693 | 10 |
| 5 | O 5 | 0.0132 0.0027 0.0147 | 5.10 | 24.252 | 10 |
| 6 | O 5 | 0.0157 −0.0123 0.0000 | 2.31 | 10.620 | 10 |
| 7 | O 9 | 0.0053 0.0114 −0.0155 | 5.11 | 25.238 | 10 |
| 8 | O 9 | 0.0132 0.0027 0.0147 | 5.01 | 25.685 | 10 |
| 9 | O 9 | 0.0157 −0.0123 0.0000 | 1.49 | 8.308 | 10 |
| 10 | O 13 | 0.0053 0.0114 −0.0155 | 1.42 | 7.566 | 10 |
| 11 | O 13 | 0.0132 0.0027 0.0147 | 6.01 | 29.940 | 10 |
| 12 | O 13 | 0.0157 −0.0123 0.0000 | 4.22 | 21.000 | 10 |
| 13 | F 17 | 0.0053 0.0114 −0.0155 | 0.83 | 4.982 | 10 |
| 14 | F 17 | 0.0132 0.0027 0.0147 | 1.79 | 8.315 | 10 |
| 15 | F 17 | 0.0157 −0.0123 0.0000 | 2.40 | 11.144 | 10 |
| 16 | F 21 | 0.0053 0.0114 −0.0155 | 1.56 | 7.597 | 10 |
| 17 | F 21 | 0.0132 0.0027 0.0147 | 1.66 | 8.437 | 10 |
| 18 | F 21 | 0.0157 −0.0123 0.0000 | 1.14 | 6.036 | 10 |
| 19 | F 25 | 0.0053 0.0114 −0.0155 | 3.11 | 15.392 | 10 |
| 20 | F 25 | 0.0132 0.0027 0.0147 | 0.93 | 4.619 | 10 |
| 21 | F 25 | 0.0157 −0.0123 0.0000 | 0.73 | 2.941 | 10 |
| 22 | F 29 | 0.0053 0.0114 −0.0155 | 1.96 | 9.729 | 10 |
| 23 | F 29 | 0.0132 0.0027 0.0147 | 1.42 | 7.040 | 10 |
| 24 | F 29 | 0.0157 −0.0123 0.0000 | 1.26 | 5.633 | 10 |
| 25 | F 33 | 0.0053 0.0114 −0.0155 | 1.46 | 8.368 | 10 |
| 26 | F 33 | 0.0132 0.0027 0.0147 | 2.22 | 10.580 | 10 |
| 27 | F 33 | 0.0157 −0.0123 0.0000 | 2.10 | 10.547 | 10 |
| 28 | F 37 | 0.0053 0.0114 −0.0155 | 1.26 | 7.037 | 10 |
| 29 | F 37 | 0.0132 0.0027 0.0147 | 2.37 | 11.593 | 10 |
| 30 | F 37 | 0.0157 −0.0123 0.0000 | 1.36 | 7.222 | 10 |
| 31 | F 41 | 0.0053 0.0114 −0.0155 | 2.78 | 14.747 | 10 |
| 32 | F 41 | 0.0132 0.0027 0.0147 | 2.50 | 11.453 | 10 |
| 33 | F 41 | 0.0157 −0.0123 0.0000 | 1.81 | 7.879 | 10 |
| 34 | F 45 | 0.0053 0.0114 −0.0155 | 1.50 | 8.217 | 10 |
| 35 | F 45 | 0.0132 0.0027 0.0147 | 1.82 | 9.198 | 10 |
| 36 | F 45 | 0.0157 −0.0123 0.0000 | 3.08 | 14.516 | 10 |
| 37 | F 49 | 0.0053 0.0114 −0.0155 | 1.69 | 7.331 | 10 |
| 38 | F 49 | 0.0132 0.0027 0.0147 | 1.25 | 5.754 | 10 |
| 39 | F 49 | 0.0157 −0.0123 0.0000 | 1.14 | 4.617 | 10 |
| 40 | F 53 | 0.0053 0.0114 −0.0155 | 2.32 | 11.858 | 10 |
| 41 | F 53 | 0.0132 0.0027 0.0147 | 1.13 | 5.062 | 10 |
| 42 | F 53 | 0.0157 −0.0123 0.0000 | 1.88 | 9.678 | 10 |
| 43 | F 57 | 0.0053 0.0114 −0.0155 | 1.34 | 8.168 | 10 |
| 44 | F 57 | 0.0132 0.0027 0.0147 | 3.31 | 14.577 | 10 |
| 45 | F 57 | 0.0157 −0.0123 0.0000 | 4.33 | 20.945 | 10 |
| 46 | F 61 | 0.0053 0.0114 −0.0155 | 1.65 | 7.268 | 10 |
| 47 | F 61 | 0.0132 0.0027 0.0147 | 1.09 | 7.084 | 10 |
| 48 | F 61 | 0.0157 −0.0123 0.0000 | 2.18 | 12.523 | 10 |
| 49 | F 65 | 0.0053 0.0114 −0.0155 | 1.92 | 7.467 | 10 |
| 50 | F 65 | 0.0132 0.0027 0.0147 | 1.92 | 11.260 | 10 |
| 51 | F 65 | 0.0157 −0.0123 0.0000 | 3.58 | 18.652 | 10 |
| 52 | Al 69 | 0.0053 0.0114 −0.0155 | 4.08 | 19.852 | 10 |
| 53 | Al 69 | 0.0132 0.0027 0.0147 | 4.31 | 24.019 | 10 |
| 54 | Al 69 | 0.0157 −0.0123 0.0000 | 4.66 | 23.714 | 10 |
| 55 | Al 73 | 0.0053 0.0114 −0.0155 | 4.95 | 25.612 | 10 |
| 56 | Al 73 | 0.0132 0.0027 0.0147 | 5.44 | 26.608 | 10 |
| 57 | Al 73 | 0.0157 −0.0123 0.0000 | 3.61 | 17.040 | 10 |
| 58 | Al 77 | 0.0053 0.0114 −0.0155 | 5.61 | 27.782 | 10 |
| 59 | Al 77 | 0.0132 0.0027 0.0147 | 4.26 | 22.197 | 10 |
| 60 | Al 77 | 0.0157 −0.0123 0.0000 | 4.92 | 25.157 | 10 |
| 61 | Al 81 | 0.0053 0.0114 −0.0155 | 5.19 | 25.280 | 10 |
| 62 | Al 81 | 0.0132 0.0027 0.0147 | 6.28 | 30.535 | 10 |
| 63 | Al 81 | 0.0157 −0.0123 0.0000 | 6.62 | 32.157 | 10 |
| 64 | Er 85 | 0.0053 0.0114 −0.0155 | 3.68 | 18.377 | 12 |
| 65 | Er 85 | 0.0132 0.0027 0.0147 | 2.88 | 14.674 | 40 |
| 66 | Er 85 | 0.0157 −0.0123 0.0000 | 2.52 | 13.161 | 10 |
| 67 | Er 89 | 0.0053 0.0114 −0.0155 | 3.44 | 18.206 | 10 |
| 68 | Er 89 | 0.0132 0.0027 0.0147 | 2.64 | 13.458 | 10 |
| 69 | Er 89 | 0.0157 −0.0123 0.0000 | 3.12 | 16.966 | 10 |
| 70 | Er 93 | 0.0053 0.0114 −0.0155 | 3.86 | 17.528 | 40 |
| 71 | Er 93 | 0.0132 0.0027 0.0147 | 2.71 | 14.450 | 40 |
| 72 | Er 93 | 0.0157 −0.0123 0.0000 | 3.39 | 18.553 | 40 |
| 73 | O 1 | −0.0053 −0.0114 0.0155 | 4.10 | 20.200 | 10 |
| 74 | O 1 | −0.0132 −0.0027 −0.0147 | 2.36 | 12.125 | 10 |
| 75 | O 1 | −0.0157 0.0123 −0.0000 | 3.84 | 18.476 | 10 |
| 76 | O 5 | −0.0053 −0.0114 0.0155 | 5.75 | 29.031 | 10 |
| 77 | O 5 | −0.0132 −0.0027 −0.0147 | 4.58 | 24.079 | 10 |
| 78 | O 5 | −0.0157 0.0123 −0.0000 | 1.95 | 10.669 | 10 |
| 79 | O 9 | −0.0053 −0.0114 0.0155 | 4.82 | 24.349 | 10 |
| 80 | O 9 | −0.0132 −0.0027 −0.0147 | 4.96 | 24.144 | 10 |
| 81 | O 9 | −0.0157 0.0123 −0.0000 | 1.85 | 8.415 | 10 |
| 82 | O 13 | −0.0053 −0.0114 0.0155 | 1.60 | 7.525 | 10 |
| 83 | O 13 | −0.0132 −0.0027 −0.0147 | 6.05 | 30.303 | 10 |
| 84 | O 13 | −0.0157 0.0123 −0.0000 | 3.95 | 19.818 | 10 |
| 85 | F 17 | −0.0053 −0.0114 0.0155 | 1.17 | 4.990 | 10 |
| 86 | F 17 | −0.0132 −0.0027 −0.0147 | 1.49 | 8.060 | 10 |
| 87 | F 17 | −0.0157 0.0123 −0.0000 | 2.19 | 11.772 | 10 |
| 88 | F 21 | −0.0053 −0.0114 0.0155 | 1.50 | 7.653 | 10 |
| 89 | F 21 | −0.0132 −0.0027 −0.0147 | 1.73 | 8.541 | 10 |
| 90 | F 21 | −0.0157 0.0123 −0.0000 | 1.30 | 6.173 | 10 |
| 91 | F 25 | −0.0053 −0.0114 0.0155 | 3.08 | 15.668 | 10 |
| 92 | F 25 | −0.0132 −0.0027 −0.0147 | 0.91 | 4.623 | 10 |
| 93 | F 25 | −0.0157 0.0123 −0.0000 | 0.44 | 2.946 | 10 |
| 94 | F 29 | −0.0053 −0.0114 0.0155 | 1.91 | 9.624 | 10 |
| 95 | F 29 | −0.0132 −0.0027 −0.0147 | 1.37 | 6.975 | 10 |
| 96 | F 29 | −0.0157 0.0123 −0.0000 | 1.00 | 5.710 | 10 |
| 97 | F 33 | −0.0053 −0.0114 0.0155 | 1.82 | 8.053 | 10 |
| 98 | F 33 | −0.0132 −0.0027 −0.0147 | 2.08 | 10.935 | 10 |
| 99 | F 33 | −0.0157 0.0123 −0.0000 | 1.99 | 10.033 | 10 |
| 100 | F 37 | −0.0053 −0.0114 0.0155 | 1.59 | 7.225 | 10 |
| 101 | F 37 | −0.0132 −0.0027 −0.0147 | 2.12 | 10.913 | 10 |
| 102 | F 37 | −0.0157 0.0123 −0.0000 | 1.48 | 6.905 | 10 |
| 103 | F 41 | −0.0053 −0.0114 0.0155 | 3.20 | 15.193 | 10 |
| 104 | F 41 | −0.0132 −0.0027 −0.0147 | 2.09 | 11.503 | 10 |
| 105 | F 41 | −0.0157 0.0123 −0.0000 | 1.40 | 8.123 | 10 |
| 106 | F 45 | −0.0053 −0.0114 0.0155 | 1.80 | 8.374 | 10 |
| 107 | F 45 | −0.0132 −0.0027 −0.0147 | 1.89 | 9.572 | 10 |
| 108 | F 45 | −0.0157 0.0123 −0.0000 | 2.59 | 14.039 | 10 |
| 109 | F 49 | −0.0053 −0.0114 0.0155 | 1.21 | 7.110 | 10 |
| 110 | F 49 | −0.0132 −0.0027 −0.0147 | 1.04 | 5.774 | 10 |
| 111 | F 49 | −0.0157 0.0123 −0.0000 | 0.68 | 4.507 | 10 |
| 112 | F 53 | −0.0053 −0.0114 0.0155 | 2.29 | 11.310 | 10 |
| 113 | F 53 | −0.0132 −0.0027 −0.0147 | 0.92 | 5.208 | 10 |
| 114 | F 53 | −0.0157 0.0123 −0.0000 | 2.03 | 9.887 | 10 |
| 115 | F 57 | −0.0053 −0.0114 0.0155 | 1.97 | 8.329 | 10 |
| 116 | F 57 | −0.0132 −0.0027 −0.0147 | 2.53 | 14.528 | 10 |
| 117 | F 57 | −0.0157 0.0123 −0.0000 | 4.28 | 21.974 | 10 |
| 118 | F 61 | −0.0053 −0.0114 0.0155 | 1.34 | 7.599 | 10 |
| 119 | F 61 | −0.0132 −0.0027 −0.0147 | 1.72 | 7.013 | 10 |
| 120 | F 61 | −0.0157 0.0123 −0.0000 | 2.73 | 12.005 | 10 |
| 121 | F 65 | −0.0053 −0.0114 0.0155 | 1.04 | 7.383 | 10 |
| 122 | F 65 | −0.0132 −0.0027 −0.0147 | 2.53 | 11.060 | 10 |
| 123 | F 65 | −0.0157 0.0123 −0.0000 | 3.91 | 18.906 | 10 |
| 124 | Al 69 | −0.0053 −0.0114 0.0155 | 3.94 | 20.197 | 10 |
| 125 | Al 69 | −0.0132 −0.0027 −0.0147 | 5.12 | 23.135 | 10 |
| 126 | Al 69 | −0.0157 0.0123 −0.0000 | 4.77 | 23.473 | 10 |
| 127 | Al 73 | −0.0053 −0.0114 0.0155 | 5.29 | 25.625 | 10 |
| 128 | Al 73 | −0.0132 −0.0027 −0.0147 | 5.38 | 27.518 | 10 |
| 129 | Al 73 | −0.0157 0.0123 −0.0000 | 3.14 | 16.797 | 10 |
| 130 | Al 77 | −0.0053 −0.0114 0.0155 | 5.60 | 28.314 | 10 |
| 131 | Al 77 | −0.0132 −0.0027 −0.0147 | 4.68 | 22.519 | 10 |
| 132 | Al 77 | −0.0157 0.0123 −0.0000 | 4.92 | 24.122 | 10 |
| 133 | Al 81 | −0.0053 −0.0114 0.0155 | 5.20 | 26.668 | 10 |
| 134 | Al 81 | −0.0132 −0.0027 −0.0147 | 5.98 | 30.710 | 10 |
| 135 | Al 81 | −0.0157 0.0123 −0.0000 | 6.41 | 32.979 | 10 |
| 136 | Er 85 | −0.0053 −0.0114 0.0155 | 3.59 | 17.828 | 11 |
| 137 | Er 85 | −0.0132 −0.0027 −0.0147 | 3.13 | 15.360 | 40 |
| 138 | Er 85 | −0.0157 0.0123 −0.0000 | 2.71 | 12.885 | 10 |
| 139 | Er 89 | −0.0053 −0.0114 0.0155 | 3.85 | 18.411 | 10 |
| 140 | Er 89 | −0.0132 −0.0027 −0.0147 | 2.80 | 13.677 | 10 |
| 141 | Er 89 | −0.0157 0.0123 −0.0000 | 3.74 | 17.265 | 10 |
| 142 | Er 93 | −0.0053 −0.0114 0.0155 | 3.15 | 17.603 | 40 |
| 143 | Er 93 | −0.0132 −0.0027 −0.0147 | 3.01 | 14.347 | 40 |
| 144 | Er 93 | −0.0157 0.0123 −0.0000 | 3.99 | 18.783 | 40 |

## The run that the report quotes

```
DAV:   4    -0.113184147316E+04    0.22568E-01   -0.13563E-01  1496   0.214E+00    0.134E+00
DAV:   5    -0.113184076948E+04    0.70368E-03   -0.26931E-02  1568   0.751E-01    0.508E-01
DAV:   6    -0.113184027816E+04    0.49132E-03   -0.30504E-03  1512   0.237E-01    0.276E-01
DAV:   7    -0.113184038444E+04   -0.10628E-03   -0.36655E-04  1536   0.662E-02    0.139E-01
DAV:   8    -0.113184034036E+04    0.44087E-04   -0.35139E-04  1376   0.876E-02    0.685E-02
DAV:   9    -0.113184036249E+04   -0.22137E-04   -0.15499E-05   792   0.243E-02    0.129E-02
DAV:  10    -0.113184036265E+04   -0.15629E-06   -0.49050E-06   672   0.209E-02
   1 F= -.11318404E+04 E0= -.11318404E+04  d E =-.282453E-14
```

```
  FREE ENERGIE OF THE ION-ELECTRON SYSTEM (eV)
  ---------------------------------------------------
  free  energy   TOTEN  =     -1131.84036265 eV

  energy  without entropy=    -1131.84036265  energy(sigma->0) =    -1131.84036265
 POSITION                                       TOTAL-FORCE (eV/Angst)
 -----------------------------------------------------------------------------------
      6.16953     -4.58384     -0.16123        -0.000574     -0.004747     -0.002514
     10.89870     -4.58906     -0.15318        -0.003549     -0.007264     -0.001524
      6.44247      2.60045     -0.16331         0.035415      0.026867     -0.026457
     11.17164      2.59523     -0.15525         0.004876     -0.003584     -0.003800
     10.49094     -4.35530      2.64162        -0.014181     -0.007517     -0.001463
      6.03471      2.83421      2.63150        -0.010163     -0.000560      0.019384
     10.76388      2.82898      2.63955        -0.014615     -0.004015     -0.006122
      8.43264      1.41021     -5.21101        -0.015856     -0.001954     -0.006244
      4.84296      0.78144      1.27899        -0.132791     -0.103497      0.531540
      9.56684      0.76480      1.30259         0.010160     -0.004262      0.004191
     14.29600      0.75958      1.31064         0.009922     -0.001078      0.001565
     11.96477     -0.65920     -6.53992         0.010911     -0.004712      0.003896
     13.24207     -3.19350      0.45789        -0.003169      0.016559     -0.000075
      8.78584      3.99601      0.44776         0.009389      0.007493      0.000801
      6.45460      2.57723     -7.40280        -0.000812      0.017962      0.007686
      8.51290     -3.18828      0.44983         0.001153      0.003050      0.000213
     11.68842      0.06585      2.86753        -0.005241      0.008364     -0.004645
      9.35718     -1.35293     -4.98303        -0.004335      0.009073     -0.004842
      4.90095      5.83659     -4.99315         0.005999      0.005774     -0.009744
      6.95925      0.07107      2.85948        -0.022452      0.009309     -0.009159
     10.59929     -2.00785      1.38179         0.001097     -0.003780      0.002126
     15.32846     -2.01307      1.38984         0.003126      0.000034      0.002734
      3.81182      3.76289     -6.47890         0.009317     -0.000757      0.001584
      5.87012     -2.00262      1.37373        -0.005040      0.004896      0.004850
     12.64573     -2.40812      3.07451        -0.006859      0.004970      0.004958
     17.37490     -2.41334      3.08256        -0.004342      0.007216      0.001833
      5.85826      3.36261     -4.78618         0.000345      0.015724     -0.007295
      7.91656     -2.40290      3.06645        -0.006610      0.006873      0.002776
      4.75744     -0.73698     -0.73641        -0.008722     -0.022169     -0.013345
      9.48661     -0.74220     -0.72835        -0.001947      0.003485     -0.001457
     14.21578     -0.74742     -0.72030        -0.001586      0.004903     -0.004320
      9.75954      6.44209     -0.73043        -0.002350      0.003542     -0.001179
      6.09089      1.39815      4.68913        -0.000153     -0.003345     -0.013469
     10.82006      1.39293      4.69718         0.003193      0.000633     -0.013326
      8.48882     -0.02585     -3.15338         0.004824      0.002252     -0.012553
     13.21799     -0.03107     -3.14532         0.006599      0.000291     -0.012054
     14.27444     -2.98397      5.16344         0.005599     -0.000600     -0.008706
      2.75781      2.79199     -2.70530         0.004337      0.001188     -0.013330
      7.48698      2.78677     -2.69725         0.009341      0.001216     -0.015699
     12.21615      2.78154     -2.68919         0.007174      0.000124     -0.009738
     15.52757      0.73035     -2.01668        -0.008963      0.006493     -0.014056
      8.40047      2.15957      5.81777        -0.009898      0.004686     -0.010519
      6.06923      0.74080     -2.03279        -0.008461      0.003730     -0.019480
     10.79840      0.73558     -2.02474        -0.008632      0.007727     -0.011662
      6.96452     -2.24611     -1.43588        -0.001329      0.011387      0.001876
     11.69369     -2.25133     -1.42783        -0.003054      0.015445     -0.000432
      7.23746      4.93818     -1.43796        -0.001519      0.020101     -0.005635
      9.29576     -0.82733      6.41468        -0.001340      0.013209      0.002024
     11.61229     -1.75291      5.50647        -0.020083     -0.010046      0.008528
      9.28105     -3.17169     -2.34409        -0.019240     -0.006828      0.007625
      4.82482      4.01782     -2.35421        -0.015665     -0.001266      0.002547
      9.55399      4.01260     -2.34616        -0.017872     -0.005750      0.005736
     14.14171     -0.41605      3.60238         0.001586     -0.003610     -0.007014
     11.81047     -1.83483     -4.24818         0.003767     -0.003294     -0.007954
      4.68337     -0.40561      3.58627         0.009744      0.015954     -0.066715
      9.41254     -0.41083      3.59433        -0.000815     -0.004922     -0.005873
      2.35899      0.02988      0.07601        -0.002292     -0.007032     -0.014055
      7.08816      0.02466      0.08406         0.016015     -0.015706     -0.024193
     11.81733      0.01943      0.09212        -0.007327      0.002399     -0.022494
     16.54650      0.01421      0.10017        -0.006871      0.002053     -0.022818
     12.99715     -5.33255      3.54758         0.020988     -0.023191     -0.005266
      8.54091      1.85696      3.53746         0.010710     -0.008493      0.012366
      6.20968      0.43819     -4.31310         0.011608     -0.005412      0.010077
     10.93885      0.43297     -4.30505         0.011592     -0.006056      0.011686
      8.63518     -5.37097     -1.09371         0.001986     -0.008815      0.022705
      4.17895      1.81854     -1.10384        -0.009637      0.008527     -0.011927
      8.90812      1.81332     -1.09578         0.006918     -0.008480      0.020681
     13.63728      1.80809     -1.08773         0.002981     -0.006424      0.022858
      7.60440     -3.85948     -0.96093         0.015635      0.012623      0.015974
     12.33357     -3.86470     -0.95288         0.026038     -0.001854      0.022922
      7.87734      3.32481     -0.96301        -0.002564     -0.000030      0.029519
     12.60651      3.31958     -0.95495         0.010507      0.008209      0.012974
      5.42262      1.16690      2.90837        -0.026395      0.017369     -0.158231
     10.15178      1.16168      2.91642        -0.002956      0.011501     -0.005352
      7.82055     -0.25710     -4.93414        -0.005805      0.008554     -0.003371
     12.54972     -0.26232     -4.92608        -0.012465      0.014834     -0.005949
     15.08316      0.92370     -0.26405         0.003766      0.000568      0.011269
     10.08105     -6.25536     -0.27003         0.004044      0.007880      0.005851
      5.62482      0.93415     -0.28015         0.114494      0.051367     -0.205175
     10.35399      0.92893     -0.27210         0.000257      0.001352      0.008545
     10.08281     -3.66280      1.09262        -0.009081     -0.003308     -0.004487
      5.62658      3.52671      1.08249        -0.016558     -0.039877     -0.016000
     10.35575      3.52149      1.09055        -0.017253     -0.008371     -0.001209
      8.02452      2.10271     -6.76001        -0.007323     -0.011431     -0.000596
     11.61529     -3.69892      4.36803         0.004041      0.004424      0.001061
     16.34446     -3.70414      4.37608         0.007089     -0.001824     -0.004220
      4.82782      2.07182     -3.49266         0.002058     -0.011532      0.018292
      9.55699      2.06659     -3.48461         0.005540     -0.007546      0.004686
     13.06617     -1.10858      1.35124         0.015668     -0.013064     -0.007753
     17.79534     -1.11380      1.35929         0.010279     -0.010194     -0.006173
      3.60783     -1.09813      1.33513         0.042979      0.029412     -0.040671
      8.33700     -1.10335      1.34318         0.016251      0.000281     -0.017853
      5.53683     -1.32019     -2.79406        -0.000553     -0.002476      0.017179
     10.26600     -1.32541     -2.78601        -0.002275     -0.010906      0.014297
     14.99517     -1.33063     -2.77795        -0.012916     -0.012434      0.034088
      7.86807      0.09859      5.05650         0.005171     -0.007871      0.014693
 -----------------------------------------------------------------------------------
    total drift:                                0.003699     -0.012453      0.010336
```

## Frequencies at the wave vectors that the supercell holds, in THz

(−0.250, 0.500, 0.250): 1.77 2.18 2.55 2.80 2.91 3.15 3.23 3.60 3.84 4.11 4.58 4.76 4.85 5.04 5.29 5.44 5.69 5.86 6.08 6.29 6.46 6.63 6.84 7.06 7.28 7.59 7.65 7.95 8.28 8.42 8.53 8.76 9.07 9.31 9.49 9.71 9.90 10.22 10.31 10.69 10.94 11.54 11.61 11.75 11.99 12.16 12.42 12.71 12.80 13.27 13.43 13.73 14.00 14.21 14.49 14.88 15.37 15.66 16.25 16.60 17.67 18.06 18.37 18.83 19.39 20.37 20.65 22.49 23.98 24.52 25.32 26.18

(0.500, 0.000, 0.500): 1.84 1.97 2.36 2.81 2.92 3.12 3.44 3.84 4.07 4.49 4.55 4.64 4.97 5.19 5.31 5.39 5.80 5.88 5.98 6.55 6.65 6.70 6.91 7.03 7.11 7.25 7.67 8.04 8.24 8.33 8.65 8.76 8.87 9.06 9.29 9.54 9.79 9.99 10.44 10.78 11.12 11.28 11.73 12.10 12.10 12.34 12.52 12.57 12.71 12.93 13.77 13.96 14.29 14.38 14.59 14.74 15.12 15.58 16.05 16.32 17.67 18.06 18.65 18.88 19.07 20.11 20.76 22.20 24.12 24.53 25.36 25.93
